# A comparison of methods: RbMg2Tl4HgI10 (part 1 of 2)

The nominal charges in RbMg2Tl4HgI10 are Rb +1, Mg +2, Tl +1, Hg +1 and I -1.

VASP's OUTCAR for polymorph F1, relaxed in r2SCAN+D3(BJ)
  FREE ENERGIE OF THE ION-ELECTRON SYSTEM (eV)
  ---------------------------------------------------
  free  energy   TOTEN  =     -1102.88877676 eV
  energy  without entropy=    -1102.88877676  energy(sigma->0) =    -1102.88877676
 Edisp (eV)   -4.78686
  in kB      -0.13519    -1.81000    -0.28271     0.00000     0.00000    -0.24340
  external pressure =       -0.74 kB  Pullay stress =        0.00 kB
 VOLUME and BASIS-vectors are now :
 -----------------------------------------------------------------------------
  energy-cutoff  :      600.00
  volume of cell :     1413.76
      direct lattice vectors                 reciprocal lattice vectors
   -10.522339549  0.000000000 -0.034086686    -0.094961800  0.000000000 -0.022873852
     2.468042360  0.000000000-10.246186343     0.000315916  0.000000000 -0.097521192
     0.000000000-13.102708224  0.000000000     0.000000000 -0.076320100  0.000000000
  length of vectors
    10.522394760 10.539239426 13.102708224     0.097677820  0.097521704  0.076320100

VASP's OUTCAR for polymorph F1, relaxed in r2SCAN+D4
  FREE ENERGIE OF THE ION-ELECTRON SYSTEM (eV)
  ---------------------------------------------------
  free  energy   TOTEN  =     -1101.82017886 eV
  energy  without entropy=    -1101.82017886  energy(sigma->0) =    -1101.82017886
  Edisp (eV):   -3.66323
  in kB      -0.26011    -1.93072    -0.39190     0.00000     0.00000    -0.25960
  external pressure =       -0.86 kB  Pullay stress =        0.00 kB
 VOLUME and BASIS-vectors are now :
 -----------------------------------------------------------------------------
  energy-cutoff  :      600.00
  volume of cell :     1463.98
      direct lattice vectors                 reciprocal lattice vectors
   -10.624281118  0.000000000 -0.094099402    -0.093928490 -0.000000000 -0.022075829
     2.433883054 -0.000000000-10.355713596     0.000853501  0.000000000 -0.096364453
     0.000000000-13.278649053  0.000000000    -0.000000000 -0.075308866 -0.000000000
  length of vectors
    10.624697829 10.637884695 13.278649053     0.096487840  0.096368233  0.075308866

VASP's OUTCAR for polymorph S27, relaxed in r2SCAN+D3(BJ)
  FREE ENERGIE OF THE ION-ELECTRON SYSTEM (eV)
  ---------------------------------------------------
  free  energy   TOTEN  =     -1102.70520555 eV
  energy  without entropy=    -1102.70520555  energy(sigma->0) =    -1102.70520555
 Edisp (eV)   -4.68187
  in kB      -0.28162     0.00476    -1.73938     0.00000     0.00000     0.00000
  external pressure =       -0.67 kB  Pullay stress =        0.00 kB
 VOLUME and BASIS-vectors are now :
 -----------------------------------------------------------------------------
  energy-cutoff  :      600.00
  volume of cell :     1434.21
      direct lattice vectors                 reciprocal lattice vectors
     6.577836112 -8.168381559  0.000000000     0.076012839 -0.061211636  0.000000000
     6.577836112  8.168381559  0.000000000     0.076012839  0.061211636  0.000000000
     0.000000000  0.000000000 13.346392359     0.000000000  0.000000000  0.074926615
  length of vectors
    10.487630105 10.487630105 13.346392359     0.097595165  0.097595165  0.074926615

VASP's OUTCAR for polymorph S27, relaxed in r2SCAN+D4
  FREE ENERGIE OF THE ION-ELECTRON SYSTEM (eV)
  ---------------------------------------------------
  free  energy   TOTEN  =     -1101.65123175 eV
  energy  without entropy=    -1101.65123175  energy(sigma->0) =    -1101.65123175
  Edisp (eV):   -3.55862
  in kB      -0.02121     0.21595    -1.35144     0.00000     0.00000     0.00000
  external pressure =       -0.39 kB  Pullay stress =        0.00 kB
 VOLUME and BASIS-vectors are now :
 -----------------------------------------------------------------------------
  energy-cutoff  :      600.00
  volume of cell :     1485.82
      direct lattice vectors                 reciprocal lattice vectors
     6.696536856 -8.186578630  0.000000000     0.074665459 -0.061075575  0.000000000
     6.696536856  8.186578630  0.000000000     0.074665459  0.061075575  0.000000000
     0.000000000  0.000000000 13.551424217     0.000000000  0.000000000  0.073792982
  length of vectors
    10.576562558 10.576562558 13.551424217     0.096463240  0.096463240  0.073792982

VASP's OUTCAR for polymorph F3, relaxed in r2SCAN+D3(BJ)
  FREE ENERGIE OF THE ION-ELECTRON SYSTEM (eV)
  ---------------------------------------------------
  free  energy   TOTEN  =     -1102.68917620 eV
  energy  without entropy=    -1102.68917620  energy(sigma->0) =    -1102.68917620
 Edisp (eV)   -4.76256
  in kB       0.22321     0.11778    -1.40105     0.16586    -0.00511    -0.01067
  external pressure =       -0.35 kB  Pullay stress =        0.00 kB
 VOLUME and BASIS-vectors are now :
 -----------------------------------------------------------------------------
  energy-cutoff  :      600.00
  volume of cell :     1420.20
      direct lattice vectors                 reciprocal lattice vectors
    10.576846818 -0.048351705  0.006908248     0.094447576 -0.021667956 -0.000756177
     2.368119663 10.321974802  0.009347265     0.000442600  0.096779387 -0.000270139
     0.112246197  0.035759470 12.995034835    -0.000050527 -0.000058094  0.076953064
  length of vectors
    10.576959592 10.590148343 12.995568796     0.096904162  0.096780776  0.076953103

VASP's OUTCAR for polymorph F3, relaxed in r2SCAN+D4
  FREE ENERGIE OF THE ION-ELECTRON SYSTEM (eV)
  ---------------------------------------------------
  free  energy   TOTEN  =     -1101.61555062 eV
  energy  without entropy=    -1101.61555062  energy(sigma->0) =    -1101.61555062
  Edisp (eV):   -3.64123
  in kB      -0.33109    -0.47632    -1.90043     0.14247     0.01682     0.02259
  external pressure =       -0.90 kB  Pullay stress =        0.00 kB
 VOLUME and BASIS-vectors are now :
 -----------------------------------------------------------------------------
  energy-cutoff  :      600.00
  volume of cell :     1472.17
      direct lattice vectors                 reciprocal lattice vectors
    10.686822390 -0.109552160  0.015657402     0.093360664 -0.020845433 -0.000798108
     2.333549233 10.450376093  0.023926703     0.000979262  0.095472543 -0.000381836
     0.123893444  0.051330100 13.152073422    -0.000112926 -0.000148871  0.076035284
  length of vectors
    10.687395362 10.707772177 13.152757112     0.095662859  0.095478328  0.076035513

VASP's OUTCAR for polymorph S253, relaxed in r2SCAN+D3(BJ)
  FREE ENERGIE OF THE ION-ELECTRON SYSTEM (eV)
  ---------------------------------------------------
  free  energy   TOTEN  =     -1102.48394371 eV
  energy  without entropy=    -1102.48394371  energy(sigma->0) =    -1102.48394371
 Edisp (eV)   -4.70578
  in kB      -0.28654    -0.15361    -0.28287     0.00000     0.00000     0.01149
  external pressure =       -0.24 kB  Pullay stress =        0.00 kB
 VOLUME and BASIS-vectors are now :
 -----------------------------------------------------------------------------
  energy-cutoff  :      600.00
  volume of cell :     1444.01
      direct lattice vectors                 reciprocal lattice vectors
   -10.438216986  0.000000000  0.013333799    -0.095830093  0.000000000 -0.022147420
     2.354662531  0.000000000-10.188434049    -0.000125415  0.000000000 -0.098179495
     0.000000000-13.582073568  0.000000000     0.000000000 -0.073626460  0.000000000
  length of vectors
    10.438225503 10.456989242 13.582073568     0.098356063  0.098179575  0.073626460

VASP's OUTCAR for polymorph S253, relaxed in r2SCAN+D4
  FREE ENERGIE OF THE ION-ELECTRON SYSTEM (eV)
  ---------------------------------------------------
  free  energy   TOTEN  =     -1101.48704143 eV
  energy  without entropy=    -1101.48704143  energy(sigma->0) =    -1101.48704143
  Edisp (eV):   -3.68488
  in kB      -0.53272    -0.52389    -0.42444     0.00000     0.00000     0.02231
  external pressure =       -0.49 kB  Pullay stress =        0.00 kB
 VOLUME and BASIS-vectors are now :
 -----------------------------------------------------------------------------
  energy-cutoff  :      600.00
  volume of cell :     1481.08
      direct lattice vectors                 reciprocal lattice vectors
   -10.497035722  0.000000000  0.020691384    -0.095306941  0.000000000 -0.021282318
     2.290346992  0.000000000-10.256681683    -0.000192268  0.000000000 -0.097540354
     0.000000000-13.762505983  0.000000000     0.000000000 -0.072661185  0.000000000
  length of vectors
    10.497056115 10.509291531 13.762505983     0.097654237  0.097540543  0.072661185

VASP's OUTCAR for polymorph S118, relaxed in r2SCAN+D3(BJ)
  FREE ENERGIE OF THE ION-ELECTRON SYSTEM (eV)
  ---------------------------------------------------
  free  energy   TOTEN  =     -1102.58324850 eV
  energy  without entropy=    -1102.58324850  energy(sigma->0) =    -1102.58324850
 Edisp (eV)   -4.66303
  in kB      -0.29625    -0.01847    -1.67883     0.00000     0.00000     0.00000
  external pressure =       -0.66 kB  Pullay stress =        0.00 kB
 VOLUME and BASIS-vectors are now :
 -----------------------------------------------------------------------------
  energy-cutoff  :      600.00
  volume of cell :     1441.36
      direct lattice vectors                 reciprocal lattice vectors
     6.533256624 -8.235794612  0.000000000     0.076531511 -0.060710596  0.000000000
     6.533256624  8.235794612  0.000000000     0.076531511  0.060710596  0.000000000
     0.000000000  0.000000000 13.393876907     0.000000000  0.000000000  0.074660982
  length of vectors
    10.512457135 10.512457135 13.393876907     0.097687505  0.097687505  0.074660982

VASP's OUTCAR for polymorph S118, relaxed in r2SCAN+D4
  FREE ENERGIE OF THE ION-ELECTRON SYSTEM (eV)
  ---------------------------------------------------
  free  energy   TOTEN  =     -1101.53858802 eV
  energy  without entropy=    -1101.53858802  energy(sigma->0) =    -1101.53858802
  Edisp (eV):   -3.55001
  in kB      -0.52097    -0.27543    -1.73489     0.00000     0.00000     0.00000
  external pressure =       -0.84 kB  Pullay stress =        0.00 kB
 VOLUME and BASIS-vectors are now :
 -----------------------------------------------------------------------------
  energy-cutoff  :      600.00
  volume of cell :     1491.15
      direct lattice vectors                 reciprocal lattice vectors
     6.648991961 -8.284407534  0.000000000     0.075199369 -0.060354346  0.000000000
     6.648991961  8.284407534  0.000000000     0.075199369  0.060354346  0.000000000
     0.000000000  0.000000000 13.535465062     0.000000000  0.000000000  0.073879988
  length of vectors
    10.622641022 10.622641022 13.535465062     0.096424023  0.096424023  0.073879988

VASP's OUTCAR for polymorph S118, relaxed in r2SCAN+rVV10
  FREE ENERGIE OF THE ION-ELECTRON SYSTEM (eV)
  ---------------------------------------------------
  free  energy   TOTEN  =     -1086.64876560 eV
  energy  without entropy=    -1086.64876560  energy(sigma->0) =    -1086.64876560
  in kB      -0.40271    -0.10748    -1.84313     0.00000     0.00000     0.00000
  external pressure =       -0.78 kB  Pullay stress =        0.00 kB
 VOLUME and BASIS-vectors are now :
 -----------------------------------------------------------------------------
  energy-cutoff  :      600.00
  volume of cell :     1428.54
      direct lattice vectors                 reciprocal lattice vectors
     6.506812278 -8.240655795  0.000000000     0.076842543 -0.060674783  0.000000000
     6.506812278  8.240655795  0.000000000     0.076842543  0.060674783 -0.000000000
     0.000000000  0.000000000 13.320901171    -0.000000000  0.000000000  0.075069996
  length of vectors
    10.499857806 10.499857806 13.320901171     0.097909170  0.097909170  0.075069996

VASP's OUTCAR for polymorph S14, relaxed in r2SCAN+D3(BJ)
  FREE ENERGIE OF THE ION-ELECTRON SYSTEM (eV)
  ---------------------------------------------------
  free  energy   TOTEN  =     -1102.48248975 eV
  energy  without entropy=    -1102.48248975  energy(sigma->0) =    -1102.48248975
 Edisp (eV)   -4.89009
  in kB      -1.64967    -0.06659    -0.10804    -0.03578    -0.11255    -0.02602
  external pressure =       -0.61 kB  Pullay stress =        0.00 kB
 VOLUME and BASIS-vectors are now :
 -----------------------------------------------------------------------------
  energy-cutoff  :      600.00
  volume of cell :     1383.33
      direct lattice vectors                 reciprocal lattice vectors
     4.536654765 -0.001303133  0.002438097     0.220426470  0.001007435  0.001032914
    -0.062770910 13.721729396  0.012223401     0.000017893  0.072872155  0.005655426
    -0.096242350 -1.724435258 22.220260155    -0.000024196 -0.000040198  0.045000749
  length of vectors
     4.536655607 13.721878414 22.287281147     0.220431192  0.073091280  0.045000774

VASP's OUTCAR for polymorph S14, relaxed in r2SCAN+D4
  FREE ENERGIE OF THE ION-ELECTRON SYSTEM (eV)
  ---------------------------------------------------
  free  energy   TOTEN  =     -1101.23952659 eV
  energy  without entropy=    -1101.23952659  energy(sigma->0) =    -1101.23952659
  Edisp (eV):   -3.59151
  in kB      -1.03086     0.61892     0.36738    -0.00860    -0.07417     0.01053
  external pressure =       -0.01 kB  Pullay stress =        0.00 kB
 VOLUME and BASIS-vectors are now :
 -----------------------------------------------------------------------------
  energy-cutoff  :      600.00
  volume of cell :     1410.90
      direct lattice vectors                 reciprocal lattice vectors
     4.554481595 -0.003414820  0.002005948     0.219564323  0.001103740  0.001046834
    -0.069386980 13.816135764 -0.013866729     0.000051744  0.072385161  0.005741583
    -0.097970331 -1.778574401 22.423686413    -0.000019609  0.000044664  0.044599157
  length of vectors
     4.554483317 13.816316958 22.494324560     0.219569593  0.072612533  0.044599184

VASP's OUTCAR for polymorph S33, relaxed in r2SCAN+D3(BJ)
  FREE ENERGIE OF THE ION-ELECTRON SYSTEM (eV)
  ---------------------------------------------------
  free  energy   TOTEN  =     -1102.40903631 eV
  energy  without entropy=    -1102.40903631  energy(sigma->0) =    -1102.40903631
 Edisp (eV)   -4.93033
  in kB      -1.86683     0.19700     0.11799     0.02415     0.01207    -0.00879
  external pressure =       -0.52 kB  Pullay stress =        0.00 kB
 VOLUME and BASIS-vectors are now :
 -----------------------------------------------------------------------------
  energy-cutoff  :      600.00
  volume of cell :     1374.26
      direct lattice vectors                 reciprocal lattice vectors
     4.501039209  0.000573306  0.000698806     0.222174435 -0.000842733 -0.021982032
     0.052797825 14.070403651 -0.005789495    -0.000007699  0.071067611 -0.008711620
     2.156970762  2.660109448 21.698721804    -0.000007157  0.000018989  0.046084047
  length of vectors
     4.501039299 14.070503901 21.967321936     0.223260833  0.071599565  0.046084052

VASP's OUTCAR for polymorph S33, relaxed in r2SCAN+D4
  FREE ENERGIE OF THE ION-ELECTRON SYSTEM (eV)
  ---------------------------------------------------
  free  energy   TOTEN  =     -1101.20730086 eV
  energy  without entropy=    -1101.20730086  energy(sigma->0) =    -1101.20730086
  Edisp (eV):   -3.66747
  in kB      -1.80935     0.33777     0.39961     0.02586     0.10655    -0.00816
  external pressure =       -0.36 kB  Pullay stress =        0.00 kB
 VOLUME and BASIS-vectors are now :
 -----------------------------------------------------------------------------
  energy-cutoff  :      600.00
  volume of cell :     1406.09
      direct lattice vectors                 reciprocal lattice vectors
     4.515347774 -0.000153386  0.001310463     0.221473168 -0.000798939 -0.021747603
     0.050692914 14.178428850 -0.004624641     0.000004895  0.070526850 -0.008612995
     2.166324060  2.682035649 21.962874136    -0.000013214  0.000014898  0.045530865
  length of vectors
     4.515347966 14.178520226 22.231826634     0.222539796  0.071050829  0.045530870

VASP's OUTCAR for polymorph S33, relaxed in r2SCAN+rVV10
  FREE ENERGIE OF THE ION-ELECTRON SYSTEM (eV)
  ---------------------------------------------------
  free  energy   TOTEN  =     -1086.47871654 eV
  energy  without entropy=    -1086.47871654  energy(sigma->0) =    -1086.47871654
  in kB      -2.02412     0.25704     0.12439     0.05741    -0.00094    -0.01404
  external pressure =       -0.55 kB  Pullay stress =        0.00 kB
 VOLUME and BASIS-vectors are now :
 -----------------------------------------------------------------------------
  energy-cutoff  :      600.00
  volume of cell :     1366.68
      direct lattice vectors                 reciprocal lattice vectors
     4.501207694 -0.000724916 -0.003796596     0.222143722 -0.000883684 -0.022211843
     0.053251286 14.042434363 -0.026095592     0.000003956  0.071196162 -0.008904288
     2.172025528  2.703224805 21.615182687     0.000039023  0.000085799  0.046249126
  length of vectors
     4.501209353 14.042559578 21.891579245     0.223253175  0.071750817  0.046249222

VASP's OUTCAR for polymorph S378, relaxed in r2SCAN+D3(BJ)
  FREE ENERGIE OF THE ION-ELECTRON SYSTEM (eV)
  ---------------------------------------------------
  free  energy   TOTEN  =     -1102.37465466 eV
  energy  without entropy=    -1102.37465466  energy(sigma->0) =    -1102.37465466
 Edisp (eV)   -4.69925
  in kB       0.01769    -0.07376    -0.89556    -0.09038     0.03750     0.03464
  external pressure =       -0.32 kB  Pullay stress =        0.00 kB
 VOLUME and BASIS-vectors are now :
 -----------------------------------------------------------------------------
  energy-cutoff  :      600.00
  volume of cell :     1447.71
      direct lattice vectors                 reciprocal lattice vectors
    10.531291552  0.030609505 -0.003337892     0.094897469  0.019876889  0.000400246
    -2.167302204 10.347329476 -0.003068638    -0.000280607  0.096584630  0.000374288
    -0.045194700 -0.051583889 13.277293917     0.000023792  0.000027320  0.075316739
  length of vectors
    10.531336565 10.571870012 13.277471040     0.096957622  0.096585763  0.075316748

VASP's OUTCAR for polymorph S378, relaxed in r2SCAN+D4
  FREE ENERGIE OF THE ION-ELECTRON SYSTEM (eV)
  ---------------------------------------------------
  free  energy   TOTEN  =     -1101.35650481 eV
  energy  without entropy=    -1101.35650481  energy(sigma->0) =    -1101.35650481
  Edisp (eV):   -3.62579
  in kB      -0.07196    -0.18738    -0.96336    -0.09634     0.05584     0.01157
  external pressure =       -0.41 kB  Pullay stress =        0.00 kB
 VOLUME and BASIS-vectors are now :
 -----------------------------------------------------------------------------
  energy-cutoff  :      600.00
  volume of cell :     1480.13
      direct lattice vectors                 reciprocal lattice vectors
    10.606602507  0.088875277 -0.005200497     0.094120294  0.019190916  0.000411600
    -2.125789328 10.425794887 -0.001551974    -0.000802156  0.095752444  0.000360989
    -0.048080596 -0.050778167 13.362086401     0.000036538  0.000018590  0.074838814
  length of vectors
    10.606976129 10.640309285 13.362269386     0.096057745  0.095756485  0.074838825

VASP's OUTCAR for polymorph S378, relaxed in r2SCAN+rVV10
  FREE ENERGIE OF THE ION-ELECTRON SYSTEM (eV)
  ---------------------------------------------------
  free  energy   TOTEN  =     -1086.37677755 eV
  energy  without entropy=    -1086.37677755  energy(sigma->0) =    -1086.37677755
  in kB      -0.17082    -0.25509    -1.14206    -0.06715     0.02174     0.01828
  external pressure =       -0.52 kB  Pullay stress =        0.00 kB
 VOLUME and BASIS-vectors are now :
 -----------------------------------------------------------------------------
  energy-cutoff  :      600.00
  volume of cell :     1430.76
      direct lattice vectors                 reciprocal lattice vectors
    10.512208260 -0.011241645 -0.000689871     0.095149018  0.020106866  0.000373956
    -2.182342022 10.327063586  0.007527441     0.000103602  0.096854541  0.000411108
    -0.039994378 -0.055910886 13.182336863     0.000004920 -0.000054254  0.075858869
  length of vectors
    10.512214293 10.555136933 13.182516100     0.097251023  0.096855469  0.075858888

VASP's OUTCAR for polymorph S48, relaxed in r2SCAN+D3(BJ)
  FREE ENERGIE OF THE ION-ELECTRON SYSTEM (eV)
  ---------------------------------------------------
  free  energy   TOTEN  =     -1102.38480450 eV
  energy  without entropy=    -1102.38480450  energy(sigma->0) =    -1102.38480450
 Edisp (eV)   -4.90103
  in kB      -1.76876     0.16155    -0.06764     0.01266    -0.02692     0.00708
  external pressure =       -0.56 kB  Pullay stress =        0.00 kB
 VOLUME and BASIS-vectors are now :
 -----------------------------------------------------------------------------
  energy-cutoff  :      600.00
  volume of cell :     1381.78
      direct lattice vectors                 reciprocal lattice vectors
     4.498272669 -0.003378475 -0.000707354     0.222309342  0.001408900  0.004634055
    -0.087999689 13.912795998 -0.008327596     0.000054754  0.071879550  0.004887130
    -0.450747901 -1.500890070 22.080029542     0.000007143  0.000027155  0.045291786
  length of vectors
     4.498273993 13.913076790 22.135572034     0.222362099  0.072045519  0.045291795

VASP's OUTCAR for polymorph S48, relaxed in r2SCAN+D4
  FREE ENERGIE OF THE ION-ELECTRON SYSTEM (eV)
  ---------------------------------------------------
  free  energy   TOTEN  =     -1101.16547656 eV
  energy  without entropy=    -1101.16547656  energy(sigma->0) =    -1101.16547656
  Edisp (eV):   -3.63009
  in kB      -1.77591     0.11194     0.03938    -0.00712     0.01072    -0.01647
  external pressure =       -0.54 kB  Pullay stress =        0.00 kB
 VOLUME and BASIS-vectors are now :
 -----------------------------------------------------------------------------
  energy-cutoff  :      600.00
  volume of cell :     1407.80
      direct lattice vectors                 reciprocal lattice vectors
     4.522450625 -0.004945877  0.003321504     0.221117439  0.001479573  0.004400515
    -0.093263007 13.981788999 -0.014772543     0.000074641  0.071527258  0.004878595
    -0.432951360 -1.518186296 22.265430912    -0.000032936  0.000047236  0.044915253
  length of vectors
     4.522454549 13.982107847 22.321329490     0.221166172  0.071693479  0.044915289

VASP's OUTCAR for polymorph S48, relaxed in r2SCAN+rVV10
  FREE ENERGIE OF THE ION-ELECTRON SYSTEM (eV)
  ---------------------------------------------------
  free  energy   TOTEN  =     -1086.44782532 eV
  energy  without entropy=    -1086.44782532  energy(sigma->0) =    -1086.44782532
  in kB      -1.51135     0.44303     0.39336     0.06023    -0.08279    -0.00892
  external pressure =       -0.22 kB  Pullay stress =        0.00 kB
 VOLUME and BASIS-vectors are now :
 -----------------------------------------------------------------------------
  energy-cutoff  :      600.00
  volume of cell :     1372.44
      direct lattice vectors                 reciprocal lattice vectors
     4.495103404  0.003214864  0.001290913     0.222461952  0.001389743  0.004688413
    -0.087447870 13.898958131  0.029401601    -0.000052891  0.071936884  0.005021265
    -0.453304015 -1.533406938 21.963497324    -0.000013004 -0.000096381  0.045523092
  length of vectors
     4.495104739 13.899264322 22.021626553     0.222515691  0.072111935  0.045523196

VASP's OUTCAR for polymorph S65, relaxed in r2SCAN+D3(BJ)
  FREE ENERGIE OF THE ION-ELECTRON SYSTEM (eV)
  ---------------------------------------------------
  free  energy   TOTEN  =     -1102.40995253 eV
  energy  without entropy=    -1102.40995253  energy(sigma->0) =    -1102.40995253
 Edisp (eV)   -4.88988
  in kB      -1.29214    -0.00445     0.03326     0.02057    -0.13304    -0.00834
  external pressure =       -0.42 kB  Pullay stress =        0.00 kB
 VOLUME and BASIS-vectors are now :
 -----------------------------------------------------------------------------
  energy-cutoff  :      600.00
  volume of cell :     1382.96
      direct lattice vectors                 reciprocal lattice vectors
     4.553806545 -0.002097366  0.000250177     0.219597054  0.001330792  0.001161607
    -0.082129827 13.550891664  0.001768125     0.000033670  0.073795329  0.005797755
    -0.107878940 -1.760695285 22.411211155    -0.000002454 -0.000005837  0.044620054
  length of vectors
     4.553807035 13.551140665 22.480526489     0.219604158  0.074022738  0.044620055

VASP's OUTCAR for polymorph S65, relaxed in r2SCAN+D4
  FREE ENERGIE OF THE ION-ELECTRON SYSTEM (eV)
  ---------------------------------------------------
  free  energy   TOTEN  =     -1101.17312986 eV
  energy  without entropy=    -1101.17312986  energy(sigma->0) =    -1101.17312986
  Edisp (eV):   -3.59111
  in kB      -1.01655     0.25950     0.24786     0.01195    -0.14150    -0.00527
  external pressure =       -0.17 kB  Pullay stress =        0.00 kB
 VOLUME and BASIS-vectors are now :
 -----------------------------------------------------------------------------
  energy-cutoff  :      600.00
  volume of cell :     1410.33
      direct lattice vectors                 reciprocal lattice vectors
     4.574722941 -0.003881990  0.000559834     0.218593528  0.001407378  0.001138186
    -0.087787048 13.641008778 -0.007360785     0.000061501  0.073311886  0.005798265
    -0.106172444 -1.787437261 22.601058017    -0.000005395  0.000023842  0.044247576
  length of vectors
     4.574724623 13.641293239 22.671877470     0.218601021  0.073540848  0.044247583

VASP's OUTCAR for polymorph S65, relaxed in r2SCAN+rVV10
  FREE ENERGIE OF THE ION-ELECTRON SYSTEM (eV)
  ---------------------------------------------------
  free  energy   TOTEN  =     -1086.47679187 eV
  energy  without entropy=    -1086.47679187  energy(sigma->0) =    -1086.47679187
  in kB      -1.31599     0.04407     0.08796     0.02541    -0.10510     0.00799
  external pressure =       -0.39 kB  Pullay stress =        0.00 kB
 VOLUME and BASIS-vectors are now :
 -----------------------------------------------------------------------------
  energy-cutoff  :      600.00
  volume of cell :     1374.24
      direct lattice vectors                 reciprocal lattice vectors
     4.548269271  0.000354292 -0.000632073     0.219863915  0.001245361  0.001151097
    -0.076845937 13.529471133  0.040464179    -0.000004915  0.073894600  0.006048930
    -0.106540678 -1.827671239 22.327007087     0.000006233 -0.000133887  0.044777876
  length of vectors
     4.548269328 13.529749879 22.401941401     0.219870455  0.074141766  0.044778077
